# A comparison of methods: Li2Pb3XeO9 (part 1 of 2)

The nominal charges in Li2Pb3XeO9 are Li +1, Pb +4, Xe +4 and O -2.

VASP's OUTCAR for polymorph S98, relaxed in r2SCAN+D3(BJ)
  FREE ENERGIE OF THE ION-ELECTRON SYSTEM (eV)
  ---------------------------------------------------
  free  energy   TOTEN  =     -1078.81231513 eV
  energy  without entropy=    -1078.81231513  energy(sigma->0) =    -1078.81231513
 Edisp (eV)   -4.45890
  in kB      -1.80054    -1.72892    -1.40603     0.01983     0.01301    -0.03714
  external pressure =       -1.65 kB  Pullay stress =        0.00 kB
 VOLUME and BASIS-vectors are now :
 -----------------------------------------------------------------------------
  energy-cutoff  :      600.00
  volume of cell :     1142.64
      direct lattice vectors                 reciprocal lattice vectors
     6.825691150  0.000431030 -0.002434245     0.146507132  0.000656811  0.005225754
    -0.045091237  9.932431914  0.015779677    -0.000003723  0.100668525  0.007387128
    -0.595561105 -1.236659095 16.852344849     0.000021166 -0.000094166  0.059332761
  length of vectors
     6.825691597  9.932546801 16.908150273     0.146601773  0.100939197  0.059332840

VASP's OUTCAR for polymorph S98, relaxed in r2SCAN+D4
  FREE ENERGIE OF THE ION-ELECTRON SYSTEM (eV)
  ---------------------------------------------------
  free  energy   TOTEN  =     -1077.92500016 eV
  energy  without entropy=    -1077.92500016  energy(sigma->0) =    -1077.92500016
  Edisp (eV):   -3.53218
  in kB      -1.04412    -0.75600    -1.09169    -0.04967    -0.08878     0.01992
  external pressure =       -0.96 kB  Pullay stress =        0.00 kB
 VOLUME and BASIS-vectors are now :
 -----------------------------------------------------------------------------
  energy-cutoff  :      600.00
  volume of cell :     1162.14
      direct lattice vectors                 reciprocal lattice vectors
     6.825694213  0.000944086 -0.005979895     0.146509723  0.000633170  0.005211888
    -0.044347378  9.935177438  0.039652003    -0.000007759  0.100624365  0.007029630
    -0.604302118 -1.196943087 17.132757085     0.000051155 -0.000232664  0.058353272
  length of vectors
     6.825696898  9.935355539 17.185145304     0.146603764  0.100869611  0.058353758

VASP's OUTCAR for polymorph S98, relaxed in r2SCAN+rVV10
  FREE ENERGIE OF THE ION-ELECTRON SYSTEM (eV)
  ---------------------------------------------------
  free  energy   TOTEN  =     -1058.54405403 eV
  energy  without entropy=    -1058.54405403  energy(sigma->0) =    -1058.54405403
  in kB      -2.02283    -1.64209    -1.48689     0.03001    -0.01693    -0.03410
  external pressure =       -1.72 kB  Pullay stress =        0.00 kB
 VOLUME and BASIS-vectors are now :
 -----------------------------------------------------------------------------
  energy-cutoff  :      600.00
  volume of cell :     1124.44
      direct lattice vectors                 reciprocal lattice vectors
     6.825817089 -0.001121362 -0.023589018     0.146519072  0.000659330  0.004733028
    -0.044135409  9.896799689 -0.012375864     0.000042562  0.101052348  0.007512264
    -0.532231507 -1.237432786 16.648528336     0.000207632  0.000076053  0.060077660
  length of vectors
     6.825857941  9.896905838 16.702934054     0.146596981  0.101331205  0.060078067

VASP's OUTCAR for polymorph S47, relaxed in r2SCAN+D3(BJ)
  FREE ENERGIE OF THE ION-ELECTRON SYSTEM (eV)
  ---------------------------------------------------
  free  energy   TOTEN  =     -1079.00274277 eV
  energy  without entropy=    -1079.00273415  energy(sigma->0) =    -1079.00273846
 Edisp (eV)   -4.48795
  in kB      -1.59433    -1.61204    -1.61048     0.02187    -0.02362    -0.07661
  external pressure =       -1.61 kB  Pullay stress =        0.00 kB
 VOLUME and BASIS-vectors are now :
 -----------------------------------------------------------------------------
  energy-cutoff  :      600.00
  volume of cell :     1124.26
      direct lattice vectors                 reciprocal lattice vectors
     6.738007435 -0.000663815  0.000541867     0.148411138  0.001667084  0.010617483
    -0.114852692 10.252090335 -0.004301710     0.000008660  0.097546135  0.011807811
    -1.142258114 -1.970059996 16.275805085    -0.000004939  0.000025726  0.061443660
  length of vectors
     6.738007490 10.252734557 16.434345778     0.148799785  0.098258195  0.061443666

VASP's OUTCAR for polymorph S47, relaxed in r2SCAN+D4
  FREE ENERGIE OF THE ION-ELECTRON SYSTEM (eV)
  ---------------------------------------------------
  free  energy   TOTEN  =     -1078.10640498 eV
  energy  without entropy=    -1078.10639177  energy(sigma->0) =    -1078.10639838
  Edisp (eV):   -3.57349
  in kB      -1.31751    -1.44066    -1.38148     0.03777    -0.04666    -0.07255
  external pressure =       -1.38 kB  Pullay stress =        0.00 kB
 VOLUME and BASIS-vectors are now :
 -----------------------------------------------------------------------------
  energy-cutoff  :      600.00
  volume of cell :     1132.26
      direct lattice vectors                 reciprocal lattice vectors
     6.743022764 -0.001473312  0.006411470     0.148291596  0.001684169  0.010742274
    -0.116180755 10.267352657 -0.005895560     0.000010313  0.097402831  0.011536410
    -1.162714404 -1.936888283 16.354341422    -0.000058132  0.000034452  0.061145791
  length of vectors
     6.743025973 10.268011654 16.509631261     0.148689712  0.098083639  0.061145828

VASP's OUTCAR for polymorph S47, relaxed in r2SCAN+rVV10
  FREE ENERGIE OF THE ION-ELECTRON SYSTEM (eV)
  ---------------------------------------------------
  free  energy   TOTEN  =     -1058.75854443 eV
  energy  without entropy=    -1058.75850016  energy(sigma->0) =    -1058.75852230
  in kB      -1.62998    -1.42008    -1.56341    -0.00163    -0.07659     0.15069
  external pressure =       -1.54 kB  Pullay stress =        0.00 kB
 VOLUME and BASIS-vectors are now :
 -----------------------------------------------------------------------------
  energy-cutoff  :      600.00
  volume of cell :     1096.31
      direct lattice vectors                 reciprocal lattice vectors
     6.735943382 -0.002801270  0.001089032     0.148456293  0.001915805  0.011183438
    -0.131433939 10.231537093 -0.007997147     0.000038709  0.097746905  0.012004200
    -1.173217062 -1.953262159 15.908660988    -0.000010143  0.000049005  0.062864110
  length of vectors
     6.735944053 10.232384381 16.071003882     0.148889256  0.098481266  0.062864130

VASP's OUTCAR for polymorph S74, relaxed in r2SCAN+D3(BJ)
  FREE ENERGIE OF THE ION-ELECTRON SYSTEM (eV)
  ---------------------------------------------------
  free  energy   TOTEN  =     -1078.99642745 eV
  energy  without entropy=    -1078.99642509  energy(sigma->0) =    -1078.99642627
 Edisp (eV)   -4.49565
  in kB      -2.37594    -2.12084    -1.55512    -0.04943     0.00982     0.13748
  external pressure =       -2.02 kB  Pullay stress =        0.00 kB
 VOLUME and BASIS-vectors are now :
 -----------------------------------------------------------------------------
  energy-cutoff  :      600.00
  volume of cell :     1120.43
      direct lattice vectors                 reciprocal lattice vectors
     6.754012268  0.003824297  0.000677140     0.148058510  0.001373303  0.008494462
    -0.095336144 10.237719742  0.006572798    -0.000056459  0.097670077  0.011524269
    -0.911840814 -1.912295435 16.202551254    -0.000006165 -0.000039679  0.061713645
  length of vectors
     6.754013384 10.238165739 16.340471066     0.148308342  0.098347627  0.061713658

VASP's OUTCAR for polymorph S74, relaxed in r2SCAN+D4
  FREE ENERGIE OF THE ION-ELECTRON SYSTEM (eV)
  ---------------------------------------------------
  free  energy   TOTEN  =     -1078.10650871 eV
  energy  without entropy=    -1078.10650659  energy(sigma->0) =    -1078.10650765
  Edisp (eV):   -3.57766
  in kB      -1.45564    -1.49046    -1.46303    -0.00915    -0.01969     0.07399
  external pressure =       -1.47 kB  Pullay stress =        0.00 kB
 VOLUME and BASIS-vectors are now :
 -----------------------------------------------------------------------------
  energy-cutoff  :      600.00
  volume of cell :     1130.94
      direct lattice vectors                 reciprocal lattice vectors
     6.749847314  0.002024066  0.002502356     0.148147993  0.001456966  0.008279593
    -0.100460783 10.249936782 -0.006129073    -0.000033559  0.097568187  0.011603321
    -0.894485880 -1.944417894 16.347329683    -0.000022690  0.000036358  0.061175153
  length of vectors
     6.749848082 10.250430916 16.486844868     0.148386328  0.098255734  0.061175168

VASP's OUTCAR for polymorph S74, relaxed in r2SCAN+rVV10
  FREE ENERGIE OF THE ION-ELECTRON SYSTEM (eV)
  ---------------------------------------------------
  free  energy   TOTEN  =     -1058.76575505 eV
  energy  without entropy=    -1058.76574959  energy(sigma->0) =    -1058.76575232
  in kB      -2.17205    -1.86052    -1.62701    -0.18209    -0.05381     0.19150
  external pressure =       -1.89 kB  Pullay stress =        0.00 kB
 VOLUME and BASIS-vectors are now :
 -----------------------------------------------------------------------------
  energy-cutoff  :      600.00
  volume of cell :     1099.58
      direct lattice vectors                 reciprocal lattice vectors
     6.744429327  0.002733838  0.016154554     0.148248350  0.001572729  0.008986906
    -0.104993272 10.214874756 -0.055652949    -0.000066610  0.097956961  0.011231864
    -0.948573101 -1.831581484 15.968229094    -0.000150210  0.000339811  0.062654406
  length of vectors
     6.744449228 10.215565922 16.100895070     0.148528823  0.098598811  0.062655507

VASP's OUTCAR for polymorph S4, relaxed in r2SCAN+D3(BJ)
  FREE ENERGIE OF THE ION-ELECTRON SYSTEM (eV)
  ---------------------------------------------------
  free  energy   TOTEN  =     -1078.62698559 eV
  energy  without entropy=    -1078.62698559  energy(sigma->0) =    -1078.62698559
 Edisp (eV)   -4.54356
  in kB      -2.29678    -1.91001    -1.68429     0.04679    -0.05760    -0.03511
  external pressure =       -1.96 kB  Pullay stress =        0.00 kB
 VOLUME and BASIS-vectors are now :
 -----------------------------------------------------------------------------
  energy-cutoff  :      600.00
  volume of cell :     1101.65
      direct lattice vectors                 reciprocal lattice vectors
     6.634711464  0.001595541  0.000520667     0.150721202  0.000809829  0.013485108
    -0.055844038 10.102281097  0.017483134    -0.000024197  0.098978721  0.005021338
    -1.465933266 -0.834111427 16.434626234    -0.000004749 -0.000105319  0.060841371
  length of vectors
     6.634711676 10.102450573 16.520945544     0.151325426  0.099106012  0.060841462

VASP's OUTCAR for polymorph S4, relaxed in r2SCAN+D4
  FREE ENERGIE OF THE ION-ELECTRON SYSTEM (eV)
  ---------------------------------------------------
  free  energy   TOTEN  =     -1077.73347182 eV
  energy  without entropy=    -1077.73347182  energy(sigma->0) =    -1077.73347182
  Edisp (eV):   -3.63128
  in kB      -1.42135    -1.31069    -0.88449    -0.02600    -0.06112     0.00224
  external pressure =       -1.21 kB  Pullay stress =        0.00 kB
 VOLUME and BASIS-vectors are now :
 -----------------------------------------------------------------------------
  energy-cutoff  :      600.00
  volume of cell :     1109.55
      direct lattice vectors                 reciprocal lattice vectors
     6.636608022  0.004472181 -0.001718109     0.150682371  0.000734795  0.013456622
    -0.051490094 10.113294462  0.024333907    -0.000065348  0.098867559  0.004927330
    -1.472158985 -0.824776870 16.529738521     0.000015758 -0.000145469  0.060491170
  length of vectors
     6.636609751 10.113454813 16.615648183     0.151283831  0.098990287  0.060491347

VASP's OUTCAR for polymorph S4, relaxed in r2SCAN+rVV10
  FREE ENERGIE OF THE ION-ELECTRON SYSTEM (eV)
  ---------------------------------------------------
  free  energy   TOTEN  =     -1058.40957210 eV
  energy  without entropy=    -1058.40957210  energy(sigma->0) =    -1058.40957210
  in kB      -1.74123    -1.05506    -1.18531    -0.00106    -0.04024    -0.04609
  external pressure =       -1.33 kB  Pullay stress =        0.00 kB
 VOLUME and BASIS-vectors are now :
 -----------------------------------------------------------------------------
  energy-cutoff  :      600.00
  volume of cell :     1075.34
      direct lattice vectors                 reciprocal lattice vectors
     6.631376886 -0.008771574  0.013251526     0.150771051  0.000716242  0.014083060
    -0.044847046 10.075376366 -0.032291943     0.000121349  0.099268385  0.004982722
    -1.499489969 -0.806011391 16.094298629    -0.000123897  0.000198584  0.062132206
  length of vectors
     6.631395928 10.075527924 16.184083937     0.151429044  0.099393433  0.062132647

VASP's OUTCAR for polymorph S2, relaxed in r2SCAN+D3(BJ)
  FREE ENERGIE OF THE ION-ELECTRON SYSTEM (eV)
  ---------------------------------------------------
  free  energy   TOTEN  =     -1078.63534772 eV
  energy  without entropy=    -1078.63534772  energy(sigma->0) =    -1078.63534772
 Edisp (eV)   -4.54931
  in kB      -2.32551    -1.93265    -1.71980    -0.00905    -0.04217    -0.01277
  external pressure =       -1.99 kB  Pullay stress =        0.00 kB
 VOLUME and BASIS-vectors are now :
 -----------------------------------------------------------------------------
  energy-cutoff  :      600.00
  volume of cell :     1100.19
      direct lattice vectors                 reciprocal lattice vectors
     6.636269051  0.002569452 -0.001615811     0.150691967  0.000818423  0.021376668
    -0.056570692 10.108036795  0.011792959    -0.000036608  0.098922861  0.006954118
    -2.320242252 -1.153781229 16.400411461     0.000014873 -0.000071051  0.060971186
  length of vectors
     6.636269745 10.108201975 16.603861940     0.152202828  0.099166998  0.060971229

VASP's OUTCAR for polymorph S2, relaxed in r2SCAN+D4
  FREE ENERGIE OF THE ION-ELECTRON SYSTEM (eV)
  ---------------------------------------------------
  free  energy   TOTEN  =     -1077.74372911 eV
  energy  without entropy=    -1077.74372911  energy(sigma->0) =    -1077.74372911
  Edisp (eV):   -3.63065
  in kB      -1.97263    -1.55390    -1.49562    -0.05111    -0.02880    -0.04522
  external pressure =       -1.67 kB  Pullay stress =        0.00 kB
 VOLUME and BASIS-vectors are now :
 -----------------------------------------------------------------------------
  energy-cutoff  :      600.00
  volume of cell :     1111.03
      direct lattice vectors                 reciprocal lattice vectors
     6.638341888  0.004406694  0.000746521     0.150637203  0.000672188  0.021140925
    -0.053797351 10.118709159  0.061596563    -0.000066299  0.098787408  0.006418925
    -2.315537640 -1.075840877 16.533301146    -0.000006555 -0.000368073  0.060459120
  length of vectors
     6.638343393 10.119039645 16.729291526     0.152114948  0.098995752  0.060460241

VASP's OUTCAR for polymorph S2, relaxed in r2SCAN+rVV10
  FREE ENERGIE OF THE ION-ELECTRON SYSTEM (eV)
  ---------------------------------------------------
  free  energy   TOTEN  =     -1058.42271323 eV
  energy  without entropy=    -1058.42271323  energy(sigma->0) =    -1058.42271323
  in kB      -2.47988    -1.95151    -1.96672    -0.06715    -0.04877    -0.04402
  external pressure =       -2.13 kB  Pullay stress =        0.00 kB
 VOLUME and BASIS-vectors are now :
 -----------------------------------------------------------------------------
  energy-cutoff  :      600.00
  volume of cell :     1080.85
      direct lattice vectors                 reciprocal lattice vectors
     6.634841980 -0.005767058 -0.049901199     0.150874665  0.000906548  0.020527219
    -0.052166844 10.083746600 -0.061905487     0.000135590  0.099210477  0.006562252
    -2.194739456 -1.067118026 16.178420264     0.000465881  0.000382417  0.061899157
  length of vectors
     6.635032139 10.084071557 16.361445669     0.152267374  0.099427362  0.061902091

VASP's OUTCAR for polymorph S3, relaxed in r2SCAN+D3(BJ)
  FREE ENERGIE OF THE ION-ELECTRON SYSTEM (eV)
  ---------------------------------------------------
  free  energy   TOTEN  =     -1078.59160411 eV
  energy  without entropy=    -1078.59160411  energy(sigma->0) =    -1078.59160411
 Edisp (eV)   -4.54257
  in kB      -1.47293    -0.94018    -1.16607    -0.10412     0.05394     0.02435
  external pressure =       -1.19 kB  Pullay stress =        0.00 kB
 VOLUME and BASIS-vectors are now :
 -----------------------------------------------------------------------------
  energy-cutoff  :      600.00
  volume of cell :     1103.62
      direct lattice vectors                 reciprocal lattice vectors
     6.630578953  0.003734339 -0.006308911     0.150821589  0.000578639  0.005803604
    -0.039961969 10.104781160  0.031032883    -0.000046575  0.098933354  0.009610762
    -0.627528049 -1.600006889 16.467458588     0.000057870 -0.000186218  0.060709936
  length of vectors
     6.630583006 10.104907832 16.556902060     0.150934318  0.099399081  0.060710250

VASP's OUTCAR for polymorph S3, relaxed in r2SCAN+D4
  FREE ENERGIE OF THE ION-ELECTRON SYSTEM (eV)
  ---------------------------------------------------
  free  energy   TOTEN  =     -1077.69794119 eV
  energy  without entropy=    -1077.69794119  energy(sigma->0) =    -1077.69794119
  Edisp (eV):   -3.61048
  in kB      -2.31069    -1.62980    -1.83752    -0.06032    -0.02603     0.04412
  external pressure =       -1.93 kB  Pullay stress =        0.00 kB
 VOLUME and BASIS-vectors are now :
 -----------------------------------------------------------------------------
  energy-cutoff  :      600.00
  volume of cell :     1121.26
      direct lattice vectors                 reciprocal lattice vectors
     6.635751378  0.003182661 -0.003135972     0.150701235  0.000567556  0.005654240
    -0.040837659 10.122086782  0.072412671    -0.000043056  0.098728642  0.009091810
    -0.620139784 -1.536560283 16.682686225     0.000028515 -0.000428434  0.059903984
  length of vectors
     6.635752882 10.122428173 16.764772905     0.150808338  0.099146395  0.059905523

VASP's OUTCAR for polymorph S3, relaxed in r2SCAN+rVV10
  FREE ENERGIE OF THE ION-ELECTRON SYSTEM (eV)
  ---------------------------------------------------
  free  energy   TOTEN  =     -1058.37544796 eV
  energy  without entropy=    -1058.37544796  energy(sigma->0) =    -1058.37544796
  in kB      -1.97972    -1.63600    -1.36030     0.03519    -0.11039     0.00421
  external pressure =       -1.66 kB  Pullay stress =        0.00 kB
 VOLUME and BASIS-vectors are now :
 -----------------------------------------------------------------------------
  energy-cutoff  :      600.00
  volume of cell :     1081.60
      direct lattice vectors                 reciprocal lattice vectors
     6.631444282 -0.006005831 -0.015658093     0.150810015  0.000558321  0.005419388
    -0.036562630 10.098210348 -0.022887152     0.000113033  0.099050249  0.009879527
    -0.574627744 -1.610847139 16.156619837     0.000146317  0.000140854  0.061913382
  length of vectors
     6.631465487 10.098302475 16.246888628     0.150908390  0.099541798  0.061913715

VASP's OUTCAR for polymorph S6, relaxed in r2SCAN+D3(BJ)
  FREE ENERGIE OF THE ION-ELECTRON SYSTEM (eV)
  ---------------------------------------------------
  free  energy   TOTEN  =     -1078.56967118 eV
  energy  without entropy=    -1078.56967118  energy(sigma->0) =    -1078.56967118
 Edisp (eV)   -4.52542
  in kB      -1.16194    -1.18210    -1.31120     0.00961    -0.16209    -0.02086
  external pressure =       -1.22 kB  Pullay stress =        0.00 kB
 VOLUME and BASIS-vectors are now :
 -----------------------------------------------------------------------------
  energy-cutoff  :      600.00
  volume of cell :     1108.75
      direct lattice vectors                 reciprocal lattice vectors
     6.625175028  0.000521121 -0.004065049     0.150955009  0.000499088  0.025490098
    -0.032979795 10.117186096 -0.002781375     0.000006662  0.098848203  0.023530051
    -2.780640670 -3.938067115 16.544349269     0.000037092  0.000016741  0.060453817
  length of vectors
     6.625176296 10.117240232 17.232406329     0.153092812  0.101610189  0.060453831

VASP's OUTCAR for polymorph S6, relaxed in r2SCAN+D4
  FREE ENERGIE OF THE ION-ELECTRON SYSTEM (eV)
  ---------------------------------------------------
  free  energy   TOTEN  =     -1077.67592413 eV
  energy  without entropy=    -1077.67592413  energy(sigma->0) =    -1077.67592413
  Edisp (eV):   -3.59339
  in kB      -2.10722    -1.61629    -1.80266    -0.02750    -0.14372    -0.02690
  external pressure =       -1.84 kB  Pullay stress =        0.00 kB
 VOLUME and BASIS-vectors are now :
 -----------------------------------------------------------------------------
  energy-cutoff  :      600.00
  volume of cell :     1125.53
      direct lattice vectors                 reciprocal lattice vectors
     6.634145219 -0.003075092  0.003614432     0.150721748  0.000301548  0.025165928
    -0.030784636 10.128558127  0.063008557     0.000032979  0.098585621  0.023343164
    -2.784523276 -3.959054174 16.724281273    -0.000032698 -0.000371485  0.059699918
  length of vectors
     6.634146916 10.128800892 17.410607799     0.152808574  0.101311545  0.059701083

VASP's OUTCAR for polymorph S6, relaxed in r2SCAN+rVV10
  FREE ENERGIE OF THE ION-ELECTRON SYSTEM (eV)
  ---------------------------------------------------
  free  energy   TOTEN  =     -1058.33728722 eV
  energy  without entropy=    -1058.33728722  energy(sigma->0) =    -1058.33728722
  in kB      -1.91370    -1.43875    -1.45793    -0.09761    -0.11321    -0.08217
  external pressure =       -1.60 kB  Pullay stress =        0.00 kB
 VOLUME and BASIS-vectors are now :
 -----------------------------------------------------------------------------
  energy-cutoff  :      600.00
  volume of cell :     1090.07
      direct lattice vectors                 reciprocal lattice vectors
     6.628917344  0.002383335 -0.003078341     0.150866069  0.000454230  0.025918449
    -0.029710795 10.104895684 -0.004151216    -0.000024159  0.098971968  0.024602439
    -2.784061994 -4.046660695 16.276382933     0.000028527  0.000025328  0.061449888
  length of vectors
     6.628918487 10.104940215 17.001385395     0.153076919  0.101983974  0.061449900

VASP's OUTCAR for polymorph S7, relaxed in r2SCAN+D3(BJ)
  FREE ENERGIE OF THE ION-ELECTRON SYSTEM (eV)
  ---------------------------------------------------
  free  energy   TOTEN  =     -1078.61227300 eV
  energy  without entropy=    -1078.61227300  energy(sigma->0) =    -1078.61227300
 Edisp (eV)   -4.53644
  in kB      -1.63708    -1.30487    -1.19125    -0.05487    -0.00665    -0.08640
  external pressure =       -1.38 kB  Pullay stress =        0.00 kB
 VOLUME and BASIS-vectors are now :
 -----------------------------------------------------------------------------
  energy-cutoff  :      600.00
  volume of cell :     1105.92
      direct lattice vectors                 reciprocal lattice vectors
     6.631758356  0.004173320 -0.007011044     0.150813586  0.000795120  0.023188714
    -0.053215957 10.114265874 -0.000705731    -0.000056219  0.098870351  0.005675035
    -2.530521143 -0.947966240 16.490380045     0.000064117  0.000004569  0.060651518
  length of vectors
     6.631763375 10.114405895 16.710320502     0.152587963  0.099033103  0.060651552

VASP's OUTCAR for polymorph S7, relaxed in r2SCAN+D4
  FREE ENERGIE OF THE ION-ELECTRON SYSTEM (eV)
  ---------------------------------------------------
  free  energy   TOTEN  =     -1077.72893673 eV
  energy  without entropy=    -1077.72893673  energy(sigma->0) =    -1077.72893673
  Edisp (eV):   -3.62337
  in kB      -1.80583    -1.49861    -1.25177    -0.06446     0.09014     0.01090
  external pressure =       -1.52 kB  Pullay stress =        0.00 kB
 VOLUME and BASIS-vectors are now :
 -----------------------------------------------------------------------------
  energy-cutoff  :      600.00
  volume of cell :     1116.47
      direct lattice vectors                 reciprocal lattice vectors
     6.635168172  0.003947455 -0.005353678     0.150730175  0.000750555  0.022979332
    -0.053590647 10.130339110  0.020642685    -0.000054340  0.098702028  0.005429112
    -2.527721921 -0.915035529 16.610176378     0.000048650 -0.000122422  0.060204716
  length of vectors
     6.635171506 10.130501891 16.826307599     0.152473600  0.098851245  0.060204860

VASP's OUTCAR for polymorph S7, relaxed in r2SCAN+rVV10
  FREE ENERGIE OF THE ION-ELECTRON SYSTEM (eV)
  ---------------------------------------------------
  free  energy   TOTEN  =     -1058.40035371 eV
  energy  without entropy=    -1058.40035371  energy(sigma->0) =    -1058.40035371
  in kB      -1.82551    -1.42197    -1.47670    -0.02324    -0.19786     0.04105
  external pressure =       -1.57 kB  Pullay stress =        0.00 kB
 VOLUME and BASIS-vectors are now :
 -----------------------------------------------------------------------------
  energy-cutoff  :      600.00
  volume of cell :     1086.19
      direct lattice vectors                 reciprocal lattice vectors
     6.627766817 -0.006173003 -0.028393743     0.150978566  0.000792441  0.022745836
    -0.050214265 10.096204939 -0.018436974     0.000116138  0.099057873  0.005573453
    -2.442547990 -0.911126070 16.244485562     0.000264027  0.000113813  0.061605435
  length of vectors
     6.627830511 10.096346644 16.452340337     0.152684408  0.099214611  0.061606106

VASP's OUTCAR for polymorph S5, relaxed in r2SCAN+D3(BJ)
  FREE ENERGIE OF THE ION-ELECTRON SYSTEM (eV)
  ---------------------------------------------------
  free  energy   TOTEN  =     -1078.61523446 eV
  energy  without entropy=    -1078.61523446  energy(sigma->0) =    -1078.61523446
 Edisp (eV)   -4.56106
  in kB      -1.23748    -0.97118    -0.85232    -0.04737     0.02563    -0.03801
  external pressure =       -1.02 kB  Pullay stress =        0.00 kB
 VOLUME and BASIS-vectors are now :
 -----------------------------------------------------------------------------
  energy-cutoff  :      600.00
  volume of cell :     1094.27
      direct lattice vectors                 reciprocal lattice vectors
     6.632579908  0.004328996  0.002602495     0.150762065  0.000695035  0.021345011
    -0.047240177 10.104224118  0.004649030    -0.000067439  0.098964857  0.007253773
    -2.306029796 -1.198264357 16.326749699    -0.000024012 -0.000028291  0.061243710
  length of vectors
     6.632581831 10.104335617 16.532282560     0.152267175  0.099230361  0.061243721

VASP's OUTCAR for polymorph S5, relaxed in r2SCAN+D4
  FREE ENERGIE OF THE ION-ELECTRON SYSTEM (eV)
  ---------------------------------------------------
  free  energy   TOTEN  =     -1077.72555318 eV
  energy  without entropy=    -1077.72555318  energy(sigma->0) =    -1077.72555318
  Edisp (eV):   -3.63703
  in kB      -1.85990    -1.46961    -1.27438    -0.01741     0.02124     0.00518
  external pressure =       -1.53 kB  Pullay stress =        0.00 kB
 VOLUME and BASIS-vectors are now :
 -----------------------------------------------------------------------------
  energy-cutoff  :      600.00
  volume of cell :     1105.40
      direct lattice vectors                 reciprocal lattice vectors
     6.636690455  0.004783153 -0.000843500     0.150679778  0.000602560  0.021255449
    -0.046582878 10.122481640  0.043268526    -0.000070310  0.098760492  0.006828358
    -2.315910094 -1.138995115 16.449764553     0.000007911 -0.000259743  0.060774273
  length of vectors
     6.636692233 10.122681299 16.650991060     0.152172773  0.098996294  0.060774828

VASP's OUTCAR for polymorph S5, relaxed in r2SCAN+rVV10
  FREE ENERGIE OF THE ION-ELECTRON SYSTEM (eV)
  ---------------------------------------------------
  free  energy   TOTEN  =     -1058.39845660 eV
  energy  without entropy=    -1058.39845660  energy(sigma->0) =    -1058.39845660
  in kB      -1.82962    -1.14524    -1.25083    -0.01455    -0.04483    -0.03765
  external pressure =       -1.41 kB  Pullay stress =        0.00 kB
 VOLUME and BASIS-vectors are now :
 -----------------------------------------------------------------------------
  energy-cutoff  :      600.00
  volume of cell :     1077.34
      direct lattice vectors                 reciprocal lattice vectors
     6.632981368 -0.000281311  0.000953252     0.150758680  0.000803985  0.021725767
    -0.053398634 10.087060402 -0.002740473     0.000003145  0.099138930  0.007374610
    -2.314067285 -1.197701277 16.102016717    -0.000008924  0.000016825  0.062103991
  length of vectors
     6.632981443 10.087202114 16.311478722     0.152318203  0.099412838  0.062103994

VASP's OUTCAR for polymorph S1, relaxed in r2SCAN+D3(BJ)
  FREE ENERGIE OF THE ION-ELECTRON SYSTEM (eV)
  ---------------------------------------------------
  free  energy   TOTEN  =     -1078.61373351 eV
  energy  without entropy=    -1078.61373351  energy(sigma->0) =    -1078.61373351
 Edisp (eV)   -4.54895
  in kB      -1.97050    -1.60302    -1.09124    -0.02957    -0.04385    -0.04915
  external pressure =       -1.55 kB  Pullay stress =        0.00 kB
 VOLUME and BASIS-vectors are now :
 -----------------------------------------------------------------------------
  energy-cutoff  :      600.00
  volume of cell :     1099.99
      direct lattice vectors                 reciprocal lattice vectors
     6.630994618  0.003614622 -0.001157349     0.150807897  0.000666949  0.007572002
    -0.045201097 10.115183692  0.009293073    -0.000052417  0.098853312  0.008417452
    -0.817185047 -1.396781722 16.398508782     0.000010673 -0.000055973  0.060976919
  length of vectors
     6.630995705 10.115288954 16.478163759     0.150999344  0.099211055  0.060976945

VASP's OUTCAR for polymorph S1, relaxed in r2SCAN+D4
  FREE ENERGIE OF THE ION-ELECTRON SYSTEM (eV)
  ---------------------------------------------------
  free  energy   TOTEN  =     -1077.72200349 eV
  energy  without entropy=    -1077.72200349  energy(sigma->0) =    -1077.72200349
  Edisp (eV):   -3.63169
  in kB      -2.10554    -1.77272    -1.01340    -0.04262    -0.02494    -0.02785
  external pressure =       -1.63 kB  Pullay stress =        0.00 kB
 VOLUME and BASIS-vectors are now :
 -----------------------------------------------------------------------------
  energy-cutoff  :      600.00
  volume of cell :     1109.96
      direct lattice vectors                 reciprocal lattice vectors
     6.635722417  0.004668604 -0.001325913     0.150700544  0.000642253  0.007525465
    -0.043631242 10.131782116  0.009047648    -0.000067764  0.098691559  0.008364021
    -0.818401980 -1.399624456 16.508286704     0.000012141 -0.000054038  0.060571658
  length of vectors
     6.635724192 10.131880101 16.587714138     0.150889692  0.099045369  0.060571684

VASP's OUTCAR for polymorph S1, relaxed in r2SCAN+rVV10
  FREE ENERGIE OF THE ION-ELECTRON SYSTEM (eV)
  ---------------------------------------------------
  free  energy   TOTEN  =     -1058.39963102 eV
  energy  without entropy=    -1058.39963102  energy(sigma->0) =    -1058.39963102
  in kB      -1.47520    -1.03940    -1.22242    -0.01362    -0.03089    -0.01327
  external pressure =       -1.25 kB  Pullay stress =        0.00 kB
 VOLUME and BASIS-vectors are now :
 -----------------------------------------------------------------------------
  energy-cutoff  :      600.00
  volume of cell :     1085.02
      direct lattice vectors                 reciprocal lattice vectors
     6.624966059 -0.008202943 -0.007618350     0.150953471  0.000590695  0.007452757
    -0.038194165 10.094853543 -0.026492140     0.000132272  0.099082762  0.008339051
    -0.795873671 -1.364756839 16.228362749     0.000071081  0.000162026  0.061637623
  length of vectors
     6.624975518 10.094960559 16.305083062     0.151138489  0.099433148  0.061637876

VASP's OUTCAR for polymorph S8, relaxed in r2SCAN+D3(BJ)
  FREE ENERGIE OF THE ION-ELECTRON SYSTEM (eV)
  ---------------------------------------------------
  free  energy   TOTEN  =     -1078.57587175 eV
  energy  without entropy=    -1078.57587175  energy(sigma->0) =    -1078.57587175
 Edisp (eV)   -4.52511
  in kB      -1.37556    -0.87800    -0.89398    -0.00579    -0.12430    -0.00493
  external pressure =       -1.05 kB  Pullay stress =        0.00 kB
 VOLUME and BASIS-vectors are now :
 -----------------------------------------------------------------------------
  energy-cutoff  :      600.00
  volume of cell :     1106.51
      direct lattice vectors                 reciprocal lattice vectors
     6.632586494  0.004538140 -0.000990065     0.150774099  0.000696768  0.025669005
    -0.045963707 10.114503095 -0.004570647    -0.000064091  0.098878429  0.023875313
    -2.790026217 -3.984995256 16.496171688     0.000009031  0.000027438  0.060628281
  length of vectors
     6.632588121 10.114608564 17.198491615     0.152945128  0.101720099  0.060628288

VASP's OUTCAR for polymorph S8, relaxed in r2SCAN+D4
  FREE ENERGIE OF THE ION-ELECTRON SYSTEM (eV)
  ---------------------------------------------------
  free  energy   TOTEN  =     -1077.68700354 eV
  energy  without entropy=    -1077.68700354  energy(sigma->0) =    -1077.68700354
  Edisp (eV):   -3.60715
  in kB      -1.72643    -1.18701    -0.92566    -0.03058    -0.08973     0.05397
  external pressure =       -1.28 kB  Pullay stress =        0.00 kB
 VOLUME and BASIS-vectors are now :
 -----------------------------------------------------------------------------
  energy-cutoff  :      600.00
  volume of cell :     1116.72
      direct lattice vectors                 reciprocal lattice vectors
     6.638821235  0.006012996 -0.002639400     0.150638709  0.000658354  0.025544336
    -0.043764218 10.134133516 -0.003102939    -0.000079954  0.098683333  0.023711177
    -2.797584782 -3.990989326 16.600628869     0.000023936  0.000018550  0.060247175
  length of vectors
     6.638824483 10.134228488 17.301310796     0.152790600  0.101492003  0.060247183

VASP's OUTCAR for polymorph S8, relaxed in r2SCAN+rVV10
  FREE ENERGIE OF THE ION-ELECTRON SYSTEM (eV)
  ---------------------------------------------------
  free  energy   TOTEN  =     -1058.35506081 eV
  energy  without entropy=    -1058.35506081  energy(sigma->0) =    -1058.35506081
  in kB      -1.72267    -1.61699    -1.31938     0.08906    -0.09177    -0.05115
  external pressure =       -1.55 kB  Pullay stress =        0.00 kB
 VOLUME and BASIS-vectors are now :
 -----------------------------------------------------------------------------
  energy-cutoff  :      600.00
  volume of cell :     1092.52
      direct lattice vectors                 reciprocal lattice vectors
     6.628697095 -0.007853013 -0.021010231     0.150940662  0.000618538  0.025466982
    -0.040888281 10.109079251 -0.003186415     0.000193513  0.098929349  0.024076034
    -2.736259459 -3.964890153 16.313878603     0.000194430  0.000020119  0.061335002
  length of vectors
     6.628735044 10.109162443 17.010294084     0.153075253  0.101817037  0.061335314
